# More states and competing phases in DFT: Ag4B2OF8

DFT here is VASP in r²SCAN+rVV10.

Ag5F4, as DFT relaxed it:
Cm; a 11.170, b 6.156, c 14.723, α 90.0, β 90.0, γ 90.0
Ag 2a 0.093 0.000 0.478
Ag 4b 0.043 0.269 0.038
Ag 2a 0.032 0.000 0.864
Ag 2a 0.352 0.500 0.100
Ag 4b 0.292 0.769 0.535
Ag 4b 0.341 0.769 0.928
Ag 4b 0.090 0.231 0.646
Ag 2a 0.281 0.500 0.708
Ag 2a 0.352 0.500 0.321
Ag 2a 0.103 0.000 0.254
Ag 2a 0.102 0.500 0.474
Ag 2a 0.040 0.500 0.870
Ag 2a 0.344 0.000 0.095
Ag 2a 0.290 0.000 0.704
Ag 2a 0.353 0.000 0.321
Ag 2a 0.102 0.500 0.251
F 4b 0.441 0.750 0.759
F 2a 0.171 0.000 0.983
F 4b 0.441 0.749 0.210
F 4b 0.192 0.254 0.815
F 2a 0.420 0.500 0.590
F 4b 0.190 0.252 0.364
F 4b 0.444 0.750 0.427
F 4b 0.195 0.247 0.147
F 2a 0.212 0.500 0.979
F 2a 0.461 0.000 0.595
Ag has 4 to 6 F at 2.32–2.78 Å.

The relaxation of Ag5F4 on the coarser k-mesh, printed by the script:
step   energy/eV  volume/Å³  force/(eV/Å)  pressure/GPa  cycles
   1  -458.97071     508.59        0.2067         0.457      10
   2  -458.97914        501        0.1931         1.736      11
   3  -459.06007     503.93        0.0832         0.465      12
   4  -459.05674    506.574        0.2275        -0.097      11
   5  -459.07529    507.247        0.0538        -0.015      11
   6  -459.07555    506.974         0.079        -0.234      13
   7  -459.07823    505.986        0.0547         0.047      12
   8  -459.07921     506.21        0.0321         0.033      12

VASP's OSZICAR for Ag5F4, on the final 4×4×2 k-mesh:
       N       E                     dE             d eps       ncg     rms          rms(c)
DAV:   1    -0.459287150969E+03   -0.45929E+03   -0.93074E+00 10872   0.139E+01    0.353E+00
DAV:   2    -0.459095880354E+03    0.19127E+00   -0.89156E-01 12280   0.724E+00    0.176E+00
DAV:   3    -0.459091804462E+03    0.40759E-02   -0.12809E-01 12416   0.212E+00    0.975E-01
DAV:   4    -0.459086978699E+03    0.48258E-02   -0.17546E-02 11616   0.125E+00    0.280E-01
DAV:   5    -0.459085715486E+03    0.12632E-02   -0.40240E-03 12856   0.535E-01    0.805E-02
DAV:   6    -0.459085840903E+03   -0.12542E-03   -0.11806E-03 13104   0.183E-01    0.490E-02
DAV:   7    -0.459085837721E+03    0.31826E-05   -0.11310E-04  9112   0.997E-02    0.226E-02
DAV:   8    -0.459085858980E+03   -0.21260E-04   -0.15188E-05  5392   0.296E-02    0.474E-03
DAV:   9    -0.459085862196E+03   -0.32158E-05   -0.66274E-06  4688   0.243E-02
   1 F= -.45908586E+03 E0= -.45908586E+03  d E =-.355804E-20

AgO, as DFT relaxed it:
P21/c; a 5.785, b 3.474, c 5.517, α 90.0, β 107.1, γ 90.0
Ag 2a 0.000 0.500 0.500
Ag 2d 0.500 0.500 0.000
O 4e 0.709 0.161 0.279
Ag has 2 or 4 O at 2.03–2.12 Å.

The relaxation of AgO on the coarser k-mesh, printed by the script:
step  energy/eV  volume/Å³  force/(eV/Å)  pressure/GPa  cycles
   1  -99.65758    108.414         0.125        -1.876       9
   2  -99.67311    106.253        0.1277        -0.412      11
   3  -99.67776    105.653        0.0081         0.287       9
   4  -99.67803     105.96         0.006         -0.07       9

VASP's OSZICAR for AgO, on the final 7×5×4 k-mesh:
       N       E                     dE             d eps       ncg     rms          rms(c)
DAV:   1    -0.997037552095E+02   -0.99704E+02   -0.21166E+00  8040   0.190E+01    0.157E+00
DAV:   2    -0.996819961609E+02    0.21759E-01   -0.23590E-01  9536   0.921E+00    0.992E-01
DAV:   3    -0.996776388344E+02    0.43573E-02   -0.29875E-02  8488   0.322E+00    0.581E-01
DAV:   4    -0.996768948336E+02    0.74400E-03   -0.72253E-03  8600   0.977E-01    0.200E-01
DAV:   5    -0.996767238518E+02    0.17098E-03   -0.12227E-03  8432   0.568E-01    0.525E-02
DAV:   6    -0.996767114594E+02    0.12392E-04   -0.11148E-04  9064   0.186E-01    0.162E-02
DAV:   7    -0.996767178103E+02   -0.63509E-05   -0.21381E-05  7472   0.442E-02    0.104E-02
DAV:   8    -0.996767254459E+02   -0.76357E-05   -0.25166E-06  3912   0.277E-02    0.235E-03
DAV:   9    -0.996767250044E+02    0.44155E-06   -0.11901E-06  3864   0.153E-02
   1 F= -.99676725E+02 E0= -.99676724E+02  d E =-.228896E-05

Ag2BOF3, as DFT relaxed it:
Pna21; a 15.487, b 4.776, c 4.763, α 90.0, β 90.0, γ 90.0
Ag 4a 0.612 0.185 0.858
Ag 4a 0.750 0.611 0.929
B 4a 0.401 0.267 0.804
O 4a 0.331 0.126 0.665
F 4a 0.547 0.587 0.115
F 4a 0.547 0.923 0.455
F 4a 0.366 0.465 0.002
Ag has 2 or 5 O/F at 2.11–2.56 Å; B has 4 O/F at 1.40–1.44 Å.

The relaxation of Ag2BOF3 on the coarser k-mesh, printed by the script:
step   energy/eV  volume/Å³  force/(eV/Å)  pressure/GPa  cycles
   1   -289.2919    360.481        0.3142         0.022       8
   2  -289.33214    353.319        0.3219         1.194      11
   3  -289.40461    352.219        0.1338         0.062      12
   4  -289.40818     352.76        0.0673         -0.23      12
   5  -289.41547     353.07        0.0516        -0.062      12
   6  -289.41818    352.271        0.0116         0.111      11

VASP's OSZICAR for Ag2BOF3, on the final 5×5×2 k-mesh:
       N       E                     dE             d eps       ncg     rms          rms(c)
DAV:   1    -0.289506681731E+03   -0.28951E+03   -0.66386E+00  8448   0.157E+01    0.255E+00
DAV:   2    -0.289428156694E+03    0.78525E-01   -0.45586E-01  9568   0.551E+00    0.137E+00
DAV:   3    -0.289422487412E+03    0.56693E-02   -0.66177E-02  9488   0.153E+00    0.640E-01
DAV:   4    -0.289421851390E+03    0.63602E-03   -0.46793E-03  9512   0.596E-01    0.196E-01
DAV:   5    -0.289421756366E+03    0.95024E-04   -0.10883E-03  9864   0.213E-01    0.419E-02
DAV:   6    -0.289421793862E+03   -0.37496E-04   -0.77244E-05  7512   0.873E-02    0.209E-02
DAV:   7    -0.289421804913E+03   -0.11052E-04   -0.23831E-05  5000   0.338E-02    0.559E-03
DAV:   8    -0.289421808090E+03   -0.31763E-05   -0.84877E-06  4088   0.322E-02
   1 F= -.28942181E+03 E0= -.28942181E+03  d E =-.146333E-13

Ag2B2OF6, as DFT relaxed it:
P-1; a 6.429, b 6.484, c 6.765, α 91.6, β 106.8, γ 110.6
Ag 2i 0.751 0.137 0.770
Ag 2i 0.327 0.548 0.749
B 2i 0.777 0.985 0.220
B 2i 0.133 0.331 0.229
O 2i 0.917 0.154 0.133
F 2i 0.423 0.164 0.941
F 2i 0.105 0.147 0.673
F 2i 0.783 0.554 0.924
F 2i 0.115 0.494 0.363
F 2i 0.688 0.072 0.360
F 2i 0.313 0.265 0.352
Ag has 6 or 8 O/F at 2.36–2.81 Å; B has 4 O/F at 1.41–1.44 Å.

The relaxation of Ag2B2OF6 on the coarser k-mesh, printed by the script:
step   energy/eV  volume/Å³  force/(eV/Å)  pressure/GPa  cycles
   1  -201.67481    256.658        0.3288         0.082       9
   2  -201.69812    251.552        0.3234         0.975      11
   3  -201.72323    249.146        0.0404         0.089      10
   4  -201.72403    249.579         0.055         0.029      10
   5  -201.72656    249.916        0.0129        -0.058      11

VASP's OSZICAR for Ag2B2OF6, on the final 4×4×4 k-mesh:
       N       E                     dE             d eps       ncg     rms          rms(c)
DAV:   1    -0.201757336279E+03   -0.20176E+03   -0.47383E+00 11712   0.173E+01    0.177E+00
DAV:   2    -0.201731361392E+03    0.25975E-01   -0.23324E-01 13408   0.438E+00    0.104E+00
DAV:   3    -0.201727849309E+03    0.35121E-02   -0.63301E-02 12808   0.159E+00    0.392E-01
DAV:   4    -0.201727373983E+03    0.47533E-03   -0.10641E-02 12832   0.103E+00    0.164E-01
DAV:   5    -0.201727194419E+03    0.17956E-03   -0.95472E-04 13784   0.224E-01    0.321E-02
DAV:   6    -0.201727224754E+03   -0.30335E-04   -0.10452E-04 12240   0.872E-02    0.185E-02
DAV:   7    -0.201727233640E+03   -0.88865E-05   -0.56385E-06  6768   0.253E-02    0.956E-03
DAV:   8    -0.201727236397E+03   -0.27565E-05   -0.47043E-06  6096   0.241E-02
   1 F= -.20172724E+03 E0= -.20172724E+03  d E =-.209094E-12

AgB3O5, as DFT relaxed it:
Pna21; a 10.295, b 8.305, c 3.850, α 90.0, β 90.0, γ 90.0
Ag 4a 0.424 0.411 0.744
B 4a 0.663 0.247 0.089
B 4a 0.688 0.961 0.280
B 4a 0.529 0.898 0.823
O 4a 0.533 0.245 0.181
O 4a 0.703 0.391 0.960
O 4a 0.736 0.113 0.128
O 4a 0.634 0.853 0.032
O 4a 0.573 0.009 0.525
Ag has 5 O at 2.37–2.80 Å; B has 3 or 4 O at 1.35–1.56 Å.

The relaxation of AgB3O5 on the coarser k-mesh, printed by the script:
step   energy/eV  volume/Å³  force/(eV/Å)  pressure/GPa  cycles
   1  -357.61135    334.668        0.1245        -1.537       8
   2  -357.64789    329.215        0.0214        -0.016      11

VASP's OSZICAR for AgB3O5, on the final 6×3×3 k-mesh:
       N       E                     dE             d eps       ncg     rms          rms(c)
DAV:   1    -0.357716431665E+03   -0.35772E+03   -0.75703E+00  7192   0.174E+01    0.234E+00
DAV:   2    -0.357653470013E+03    0.62962E-01   -0.30612E-01  7920   0.418E+00    0.134E+00
DAV:   3    -0.357652786323E+03    0.68369E-03   -0.12321E-01  7776   0.170E+00    0.560E-01
DAV:   4    -0.357651099735E+03    0.16866E-02   -0.22690E-02  7880   0.105E+00    0.241E-01
DAV:   5    -0.357650932627E+03    0.16711E-03   -0.30787E-03  7576   0.330E-01    0.473E-02
DAV:   6    -0.357650945863E+03   -0.13236E-04   -0.14897E-04  7936   0.113E-01    0.266E-02
DAV:   7    -0.357650967439E+03   -0.21576E-04   -0.18029E-05  4440   0.458E-02    0.749E-03
DAV:   8    -0.357650971911E+03   -0.44721E-05   -0.21063E-05  3968   0.373E-02
   1 F= -.35765097E+03 E0= -.35765097E+03  d E =-.182749E-24

AgB2O4, as DFT relaxed it:
I-42d; a 11.885, b 11.885, c 5.806, α 90.0, β 90.0, γ 90.0
Ag 4b 0.000 0.500 0.750
Ag 8d 0.750 0.581 0.375
B 16e 0.851 0.685 0.945
B 8d 0.750 0.499 0.875
O 16e 0.930 0.668 0.752
O 8d 0.750 0.745 0.875
O 8d 0.906 0.750 0.125
O 16e 0.818 0.572 0.030
Ag has 4 O at 2.07–2.16 Å; B has 4 O at 1.45–1.49 Å.

The relaxation of AgB2O4 on the coarser k-mesh, printed by the script:
step   energy/eV  volume/Å³  force/(eV/Å)  pressure/GPa  cycles
   1   -419.6346    410.454        0.2193        -0.324      19
   2  -419.65683    409.996        0.0772         0.066      10
   3  -419.65829    410.078        0.0096         0.016      11

VASP's OSZICAR for AgB2O4, on the final 5×3×3 k-mesh:
       N       E                     dE             d eps       ncg     rms          rms(c)
DAV:   1     0.536228880820E+04    0.53623E+04   -0.17571E+05 12752   0.190E+03
DAV:   2     0.502918927799E+02   -0.53120E+04   -0.48502E+04 12760   0.103E+03
DAV:   3    -0.557321252790E+03   -0.60761E+03   -0.58916E+03 19240   0.336E+02
DAV:   4    -0.590065375158E+03   -0.32744E+02   -0.32118E+02 19408   0.944E+01
DAV:   5    -0.591695407393E+03   -0.16300E+01   -0.16085E+01 19232   0.174E+01
DAV:   6    -0.591826539947E+03   -0.13113E+00   -0.13004E+00 19528   0.517E+00    0.440E+01
DAV:   7    -0.434293627320E+03    0.15753E+03   -0.93238E+01 19824   0.551E+01    0.242E+01
DAV:   8    -0.420039040176E+03    0.14255E+02   -0.33723E+01 18664   0.372E+01    0.133E+01
DAV:   9    -0.419530274925E+03    0.50877E+00   -0.44694E+00 18584   0.123E+01    0.906E+00
DAV:  10    -0.419506077178E+03    0.24198E-01   -0.26533E+00 16208   0.120E+01    0.333E+00
DAV:  11    -0.419610830503E+03   -0.10475E+00   -0.25965E-01 18560   0.325E+00    0.197E+00
DAV:  12    -0.419651080718E+03   -0.40250E-01   -0.85166E-02 17768   0.198E+00    0.823E-01
DAV:  13    -0.419657026218E+03   -0.59455E-02   -0.18313E-02 18632   0.885E-01    0.486E-01
DAV:  14    -0.419658511269E+03   -0.14851E-02   -0.52568E-03 16136   0.404E-01    0.193E-01
DAV:  15    -0.419658963234E+03   -0.45196E-03   -0.11393E-03 18120   0.176E-01    0.958E-02
DAV:  16    -0.419659030958E+03   -0.67724E-04   -0.26137E-04 17456   0.100E-01    0.446E-02
DAV:  17    -0.419659067414E+03   -0.36456E-04   -0.39729E-05 10560   0.373E-02    0.180E-02
DAV:  18    -0.419659077763E+03   -0.10350E-04   -0.31180E-05 10128   0.316E-02
   1 F= -.41965908E+03 E0= -.41965908E+03  d E =-.365494E-05  mag=     5.9999

AgB4O6F, as DFT relaxed it:
C2; a 11.417, b 6.551, c 7.779, α 90.0, β 114.4, γ 90.0
Ag 4c 0.871 0.064 0.314
B 4c 0.878 0.614 0.205
B 4c 0.599 0.236 0.278
B 4c 0.699 0.585 0.308
B 4c 0.564 0.884 0.316
O 4c 0.974 0.777 0.232
O 4c 0.691 0.377 0.292
O 4c 0.795 0.688 0.292
O 4c 0.941 0.420 0.285
O 4c 0.646 0.038 0.316
O 4c 0.604 0.684 0.345
F 4c 0.806 0.586 0.010
Ag has 8 O/F at 2.45–2.85 Å; B has 3 or 4 O/F at 1.34–1.48 Å.

The relaxation of AgB4O6F on the coarser k-mesh, printed by the script:
step   energy/eV  volume/Å³  force/(eV/Å)  pressure/GPa  cycles
   1  -227.14895    280.248        0.1306        -1.031       9
   2  -227.17862    275.444        0.1358        -0.602      11
   3  -227.21515    270.049        0.0633        -0.276      12
   4  -227.23001    264.898        0.1157        -0.053      11
   5  -227.23187    264.439        0.0765        -0.009      11
   6  -227.23323    265.145        0.0587        -0.038      11
   7  -227.23339    264.852        0.0295         0.133       9

VASP's OSZICAR for AgB4O6F, on the final 4×5×4 k-mesh:
       N       E                     dE             d eps       ncg     rms          rms(c)
DAV:   1    -0.227271303918E+03   -0.22727E+03   -0.47757E+00 11504   0.174E+01    0.179E+00
DAV:   2    -0.227234041875E+03    0.37262E-01   -0.24245E-01 14048   0.468E+00    0.101E+00
DAV:   3    -0.227233455224E+03    0.58665E-03   -0.65921E-02 13184   0.173E+00    0.420E-01
DAV:   4    -0.227233504421E+03   -0.49197E-04   -0.11491E-02 13496   0.983E-01    0.169E-01
DAV:   5    -0.227233374127E+03    0.13029E-03   -0.16905E-03 13528   0.317E-01    0.349E-02
DAV:   6    -0.227233402222E+03   -0.28095E-04   -0.11993E-04 13416   0.106E-01    0.200E-02
DAV:   7    -0.227233413932E+03   -0.11710E-04   -0.10525E-05  7768   0.284E-02    0.701E-03
DAV:   8    -0.227233416015E+03   -0.20829E-05   -0.71683E-06  6328   0.342E-02
   1 F= -.22723342E+03 E0= -.22723342E+03  d E =-.540944E-34

Ag5F2, as DFT relaxed it:
C2/m; a 9.734, b 2.881, c 8.443, α 90.0, β 115.7, γ 90.0
Ag 4i 0.792 0.000 0.155
Ag 2a 0.000 0.000 0.000
Ag 4i 0.071 0.500 0.318
F 4i 0.844 0.000 0.440
Ag has 1 to 8 F at 2.23–4.59 Å.

The relaxation of Ag5F2 on the coarser k-mesh, printed by the script:
step   energy/eV  volume/Å³  force/(eV/Å)  pressure/GPa  cycles
   1  -104.14412    110.936        0.1294        -2.113       9
   2  -104.17579     108.72        0.1305        -0.649      12
   3  -104.21148    106.811         0.063         0.299      12
   4  -104.21338    106.686        0.0148         0.076      11

VASP's OSZICAR for Ag5F2, on the final 12×7×5 k-mesh:
       N       E                     dE             d eps       ncg     rms          rms(c)
DAV:   1    -0.104260524076E+03   -0.10426E+03   -0.18976E+00 40328   0.134E+01    0.170E+00
DAV:   2    -0.104216202093E+03    0.44322E-01   -0.22089E-01 46776   0.644E+00    0.877E-01
DAV:   3    -0.104215707472E+03    0.49462E-03   -0.13413E-02 44784   0.152E+00    0.449E-01
DAV:   4    -0.104214280278E+03    0.14272E-02   -0.19160E-03 41904   0.766E-01    0.815E-02
DAV:   5    -0.104214198350E+03    0.81928E-04   -0.37254E-04 48160   0.307E-01    0.240E-02
DAV:   6    -0.104214231802E+03   -0.33452E-04   -0.70488E-05 44560   0.938E-02    0.166E-02
DAV:   7    -0.104214231070E+03    0.73206E-06   -0.71919E-06 27832   0.531E-02
   1 F= -.10421423E+03 E0= -.10421143E+03  d E =-.559482E-02

Ag4F3, as DFT relaxed it:
C2/m; a 12.315, b 2.947, c 5.606, α 90.0, β 99.7, γ 90.0
Ag 4i 0.140 0.500 0.256
Ag 4i 0.072 0.000 0.832
F 4i 0.211 0.500 0.714
F 2d 0.000 0.500 0.500
Ag has 4 F at 2.34–2.57 Å.

The relaxation of Ag4F3 on the coarser k-mesh, printed by the script:
step  energy/eV  volume/Å³  force/(eV/Å)  pressure/GPa  cycles
   1  -90.70818    103.909        0.1203        -1.924       9
   2  -90.73075    101.454        0.0567        -0.032      12
   3  -90.73173    101.261        0.0317         0.188      12
   4  -90.73276    101.106        0.0574         0.032      11
   5  -90.73655    100.923        0.0385        -0.051      11
   6  -90.74403    100.588        0.0892        -0.242      13
   7  -90.73756    100.208        0.2013        -0.097      12
   8  -90.74743    100.509        0.0422         -0.23      12
   9  -90.74929    100.192        0.0456         0.107      11
  10   -90.7497    100.271        0.0314        -0.017      11
  11   -90.7499    100.287         0.019         0.054      11

VASP's OSZICAR for Ag4F3, on the final 12×6×6 k-mesh:
       N       E                     dE             d eps       ncg     rms          rms(c)
DAV:   1    -0.907856943221E+02   -0.90786E+02   -0.17453E+00 29816   0.134E+01    0.156E+00
DAV:   2    -0.907481411723E+02    0.37553E-01   -0.15512E-01 35072   0.554E+00    0.818E-01
DAV:   3    -0.907477221078E+02    0.41906E-03   -0.10380E-02 34098   0.898E-01    0.416E-01
DAV:   4    -0.907468399546E+02    0.88215E-03   -0.18319E-03 34104   0.797E-01    0.670E-02
DAV:   5    -0.907467666877E+02    0.73267E-04   -0.26584E-04 34682   0.312E-01    0.279E-02
DAV:   6    -0.907467925543E+02   -0.25867E-04   -0.11749E-04 30656   0.123E-01    0.212E-02
DAV:   7    -0.907467900804E+02    0.24739E-05   -0.16443E-05 26336   0.830E-02    0.426E-03
DAV:   8    -0.907467918603E+02   -0.17799E-05   -0.19469E-06 14928   0.197E-02
   1 F= -.90746792E+02 E0= -.90745666E+02  d E =-.225084E-02

Ag3BO3, as DFT relaxed it:
R-3c; a 9.998, b 9.998, c 12.824, α 90.0, β 90.0, γ 120.0
Ag 36f 0.159 0.337 0.212
B 12c 0.333 0.667 0.292
O 36f 0.856 0.986 0.125
Ag has 2 O at 2.12 Å; B has 3 O at 1.37 Å.

The relaxation of Ag3BO3 on the coarser k-mesh, printed by the script:
step   energy/eV  volume/Å³  force/(eV/Å)  pressure/GPa  cycles
   1  -352.67389    384.273        0.1095        -1.889       9
   2  -352.71763    380.268        0.1069        -1.279      10
   3  -352.74582    376.809        0.0622        -0.908      10
   4  -352.76251    373.513        0.0177        -0.587      10
   5  -352.76581    370.081        0.0157         0.089      10

VASP's OSZICAR for Ag3BO3, on the final 3×3×3 k-mesh:
       N       E                     dE             d eps       ncg     rms          rms(c)
DAV:   1    -0.352880360366E+03   -0.35288E+03   -0.68322E+00  3208   0.150E+01    0.293E+00
DAV:   2    -0.352772923819E+03    0.10744E+00   -0.60123E-01  3664   0.586E+00    0.157E+00
DAV:   3    -0.352767838203E+03    0.50856E-02   -0.37300E-02  3520   0.851E-01    0.765E-01
DAV:   4    -0.352765846609E+03    0.19916E-02   -0.57993E-03  3440   0.567E-01    0.131E-01
DAV:   5    -0.352765764533E+03    0.82076E-04   -0.80959E-04  3888   0.204E-01    0.479E-02
DAV:   6    -0.352765882989E+03   -0.11846E-03   -0.27468E-04  3176   0.762E-02    0.314E-02
DAV:   7    -0.352765859265E+03    0.23724E-04   -0.41116E-05  2448   0.651E-02    0.732E-03
DAV:   8    -0.352765868166E+03   -0.89015E-05   -0.75083E-06  1440   0.174E-02    0.217E-03
DAV:   9    -0.352765869069E+03   -0.90270E-06   -0.33047E-06  1376   0.155E-02
   1 F= -.35276587E+03 E0= -.35276587E+03  d E =-.308188E-27

O, as DFT relaxed it:
C2/m; a 5.628, b 3.272, c 4.215, α 90.0, β 121.6, γ 90.0
O 4i 0.521 0.500 0.156
O–O contacts of 1.21 Å.

The relaxation of O on the coarser k-mesh, printed by the script:
step  energy/eV  volume/Å³  force/(eV/Å)  pressure/GPa  cycles
   1    -11.602     37.096        1.6861          -3.3      19
   2   -11.6032     36.359        1.6812        -3.323      12
   3   -11.6108     32.084        1.4125         -2.62      13
   4  -11.61164     31.813        1.3278         3.004      12
   5  -11.62405     36.474        0.3525        -0.935      14
   6  -11.62739     34.811        0.1658        -0.515      12
   7  -11.62689     31.366        0.0635          0.44      13
   8  -11.63092     33.064        0.2554        -0.515      13
   9  -11.63252     32.194          0.31        -0.506      11
  10  -11.63317      32.34        0.2846         0.635      12
  11  -11.63546     32.888        0.1296        -0.302      12
  12  -11.63578     32.996        0.1049        -0.259      11
  13  -11.63597     33.188        0.0408        -0.013      12
  14  -11.63599     33.132        0.0681        -0.212      12
  15  -11.63602     33.067        0.0033        -0.077      12

VASP's OSZICAR for O, on the final 13×12×9 k-mesh:
       N       E                     dE             d eps       ncg     rms          rms(c)
DAV:   1     0.924235187546E+02    0.92424E+02   -0.59968E+03 53452   0.733E+02
DAV:   2    -0.907791549631E+01   -0.10150E+03   -0.86574E+02 66642   0.289E+02
DAV:   3    -0.157691580353E+02   -0.66912E+01   -0.65895E+01 77135   0.691E+01
DAV:   4    -0.158821616989E+02   -0.11300E+00   -0.11291E+00 70098   0.115E+01
DAV:   5    -0.158847937027E+02   -0.26320E-02   -0.26316E-02 74327   0.192E+00
DAV:   6    -0.158848735420E+02   -0.79839E-04   -0.79832E-04 71868   0.349E-01    0.607E+00
DAV:   7    -0.115517171239E+02    0.43332E+01   -0.76151E-01 62070   0.124E+01    0.411E+00
DAV:   8    -0.116418191329E+02   -0.90102E-01   -0.29687E-01 72993   0.553E+00    0.193E+00
DAV:   9    -0.116138669820E+02    0.27952E-01   -0.87754E-02 82262   0.281E+00    0.983E-01
DAV:  10    -0.116348087841E+02   -0.20942E-01   -0.29323E-02 63256   0.196E+00    0.320E-01
DAV:  11    -0.116356508221E+02   -0.84204E-03   -0.21245E-03 70067   0.524E-01    0.127E-01
DAV:  12    -0.116357506184E+02   -0.99796E-04   -0.32597E-04 62289   0.226E-01    0.687E-02
DAV:  13    -0.116358714025E+02   -0.12078E-03   -0.10593E-04 60684   0.107E-01    0.123E-02
DAV:  14    -0.116358758479E+02   -0.44454E-05   -0.63748E-06 76452   0.201E-02    0.783E-03
DAV:  15    -0.116358775286E+02   -0.16807E-05   -0.58867E-06 61994   0.245E-02    0.395E-03
DAV:  16    -0.116358774535E+02    0.75158E-07   -0.82432E-07 63200   0.829E-03
   1 F= -.11635877E+02 E0= -.11635877E+02  d E =-.857000E-19  mag=     2.0000
